# Searches of neighbouring compositions: Na9CaCu9Hg6Pd2Br36

DFT here is VASP in r²SCAN+rVV10. “The potential” is a learned interatomic potential.

CaHgBr4, as DFT relaxed it:
C2/m; a 7.176, b 4.251, c 37.739, α 90.0, β 93.0, γ 90.0
Ca 4i 0.884 0.000 0.666
Ca 2d 0.500 0.000 0.500
Hg 2b 0.500 0.000 0.000
Hg 4i 0.852 0.000 0.167
Br 4i 0.256 0.000 0.044
Br 4i 0.416 0.000 0.878
Br 4i 0.560 0.000 0.708
Br 4i 0.847 0.000 0.542
Br 4i 0.209 0.000 0.625
Br 4i 0.880 0.000 0.789
Ca has 6 Br at 2.88–2.89 Å; Hg has 2 Br at 2.48 Å.

The relaxation of CaHgBr4 on the coarser k-mesh, printed by the script:
step   energy/eV  volume/Å³  force/(eV/Å)  pressure/GPa  cycles
   1  -363.46047    572.724        0.3074         0.596      18
   2  -363.45611     584.25        0.3055         0.294      14
   3  -363.49518    576.408        0.0442         0.054      11
   4  -363.49624    574.827         0.009         0.021      14

VASP's OSZICAR for CaHgBr4, on the final 6×6×1 k-mesh:
       N       E                     dE             d eps       ncg     rms          rms(c)
DAV:   1    -0.363521321563E+03   -0.36352E+03   -0.34099E+00  3802   0.110E+01    0.202E+00
DAV:   2    -0.363509014330E+03    0.12307E-01   -0.37701E-01  4636   0.349E+00    0.151E+00
DAV:   3    -0.363502691992E+03    0.63223E-02   -0.26985E-02  4634   0.833E-01    0.130E+00
DAV:   4    -0.363499999243E+03    0.26927E-02   -0.43688E-03  4636   0.356E-01    0.621E-01
DAV:   5    -0.363498517318E+03    0.14819E-02   -0.76704E-03  4186   0.422E-01    0.286E-01
DAV:   6    -0.363498771987E+03   -0.25467E-03   -0.26970E-03  4156   0.188E-01    0.239E-01
DAV:   7    -0.363498738064E+03    0.33923E-04   -0.13468E-04  3906   0.596E-02    0.241E-01
DAV:   8    -0.363498679777E+03    0.58287E-04   -0.68537E-05  3640   0.317E-02    0.149E-01
DAV:   9    -0.363498631592E+03    0.48185E-04   -0.29676E-04  3784   0.702E-02    0.152E-01
DAV:  10    -0.363498610353E+03    0.21239E-04   -0.70066E-05  3840   0.405E-02    0.106E-01
DAV:  11    -0.363498596634E+03    0.13719E-04   -0.37303E-05  3112   0.203E-02    0.809E-02
DAV:  12    -0.363498594676E+03    0.19580E-05   -0.27255E-06  2248   0.140E-02
   1 F= -.36349859E+03 E0= -.36349859E+03  d E =-.102200E-73

HgPdBr4, as DFT relaxed it:
P1; a 4.175, b 6.800, c 12.973, α 77.8, β 88.3, γ 90.0
Hg 0.454 0.526 0.520
Hg 0.954 0.026 0.520
Pd 0.951 0.026 0.020
Pd 0.951 0.526 0.020
Br 0.449 0.738 0.656
Br 0.970 0.811 0.386
Br 0.235 0.319 0.913
Br 0.937 0.221 0.159
Br 0.965 0.832 0.882
Br 0.667 0.733 0.127
Br 0.938 0.242 0.654
Br 0.459 0.315 0.384
Hg has 2 Br at 2.50 Å; Pd has 4 Br at 2.44–2.46 Å.

The relaxation of HgPdBr4 on the coarser k-mesh, printed by the script:
step   energy/eV  volume/Å³  force/(eV/Å)  pressure/GPa  cycles
   1  -249.39272    358.723        0.3284         1.225       9
   2  -249.39147    365.931        0.3262         0.963      13
   3   -249.4393    361.152        0.0675         0.071      13
   4  -249.44182    360.106        0.0213         0.049      11
   5  -249.44272    359.838        0.0058         0.057      12

VASP's OSZICAR for HgPdBr4, on the final 6×4×2 k-mesh:
       N       E                     dE             d eps       ncg     rms          rms(c)
DAV:   1    -0.249453211499E+03   -0.24945E+03   -0.24287E+00  5980   0.120E+01    0.173E+00
DAV:   2    -0.249445838120E+03    0.73734E-02   -0.17438E-01  7968   0.412E+00    0.112E+00
DAV:   3    -0.249445723969E+03    0.11415E-03   -0.22909E-02  7237   0.150E+00    0.551E-01
DAV:   4    -0.249445900072E+03   -0.17610E-03   -0.34362E-03  7592   0.538E-01    0.234E-01
DAV:   5    -0.249446033570E+03   -0.13350E-03   -0.10455E-03  7277   0.218E-01    0.802E-02
DAV:   6    -0.249446001118E+03    0.32452E-04   -0.16259E-04  7008   0.136E-01    0.244E-02
DAV:   7    -0.249445986454E+03    0.14664E-04   -0.40184E-05  6736   0.633E-02    0.139E-02
DAV:   8    -0.249445988323E+03   -0.18697E-05   -0.11715E-05  4792   0.242E-02
   1 F= -.24944599E+03 E0= -.24944599E+03  d E =-.543818E-16

CuHgBr3, as DFT relaxed it:
P21; a 4.034, b 12.672, c 10.824, α 90.0, β 99.1, γ 90.0
Cu 2a 0.366 0.071 0.924
Cu 2a 0.948 0.334 0.024
Hg 2a 0.140 0.521 0.738
Hg 2a 0.560 0.009 0.611
Br 2a 0.213 0.873 0.194
Br 2a 0.486 0.391 0.131
Br 2a 0.920 0.880 0.521
Br 2a 0.924 0.138 0.027
Br 2a 0.769 0.645 0.292
Br 2a 0.497 0.647 0.637
Cu has 4 Br at 2.40–2.50 Å; Hg has 2 or 3 Br at 2.49–2.99 Å.

The relaxation of CuHgBr3 on the coarser k-mesh, printed by the script:
step   energy/eV  volume/Å³  force/(eV/Å)  pressure/GPa  cycles
   1   -402.5207    550.297        0.4824         0.532      11
   2  -402.51404    539.345        0.4849         0.896      14
   3  -402.61675     548.22        0.0893         0.078      15
   4  -402.62214    545.293        0.0533         0.033      15
   5  -402.62957    546.814        0.0321         -0.01      14
   6  -402.63025    546.119          0.03         0.035      13
   7   -402.6311    546.404        0.0094        -0.034      15

VASP's OSZICAR for CuHgBr3, on the final 6×2×2 k-mesh:
       N       E                     dE             d eps       ncg     rms          rms(c)
DAV:   1    -0.402875898537E+03   -0.40288E+03   -0.49332E+00  5158   0.140E+01    0.519E+00
DAV:   2    -0.402733372011E+03    0.14253E+00   -0.16812E+00  5992   0.122E+01    0.267E+00
DAV:   3    -0.402670901329E+03    0.62471E-01   -0.37774E-01  5640   0.799E+00    0.110E+00
DAV:   4    -0.402654310977E+03    0.16590E-01   -0.12007E-01  6224   0.292E+00    0.536E-01
DAV:   5    -0.402656286331E+03   -0.19754E-02   -0.51407E-02  6368   0.121E+00    0.399E-01
DAV:   6    -0.402655643648E+03    0.64268E-03   -0.68972E-03  7032   0.576E-01    0.188E-01
DAV:   7    -0.402655303332E+03    0.34032E-03   -0.23682E-03  6168   0.335E-01    0.836E-02
DAV:   8    -0.402655357635E+03   -0.54303E-04   -0.76314E-04  5240   0.190E-01    0.704E-02
DAV:   9    -0.402655385411E+03   -0.27776E-04   -0.16282E-04  5928   0.673E-02    0.445E-02
DAV:  10    -0.402655381821E+03    0.35908E-05   -0.44294E-05  4272   0.792E-02
   1 F= -.40265538E+03 E0= -.40265538E+03  d E =-.729385E-20

CaPdBr4, as DFT relaxed it:
P-1; a 6.979, b 7.214, c 7.416, α 92.2, β 109.9, γ 103.5
Ca 2i 0.775 0.204 0.455
Pd 2i 0.692 0.670 0.244
Br 2i 0.947 0.970 0.236
Br 2i 0.441 0.373 0.249
Br 2i 0.943 0.486 0.233
Br 2i 0.441 0.857 0.250
Ca has 7 Br at 2.88–3.04 Å; Pd has 4 Br at 2.44–2.48 Å.

The relaxation of CaPdBr4 on the coarser k-mesh, printed by the script:
step   energy/eV  volume/Å³  force/(eV/Å)  pressure/GPa  cycles
   1  -185.98366    336.721        0.1968         0.719       9
   2  -185.98114    343.496        0.1914         0.356      13
   3  -185.99954      338.6        0.0074         0.044      12

VASP's OSZICAR for CaPdBr4, on the final 4×4×4 k-mesh:
       N       E                     dE             d eps       ncg     rms          rms(c)
DAV:   1    -0.186086827793E+03   -0.18609E+03   -0.22829E+00  7458   0.143E+01    0.219E+00
DAV:   2    -0.186002680421E+03    0.84147E-01   -0.40863E-01  8864   0.922E+00    0.944E-01
DAV:   3    -0.186001056291E+03    0.16241E-02   -0.68080E-02  8432   0.251E+00    0.815E-01
DAV:   4    -0.186000772784E+03    0.28351E-03   -0.10785E-02  8664   0.655E-01    0.604E-01
DAV:   5    -0.186001280628E+03   -0.50784E-03   -0.28437E-03  9128   0.633E-01    0.238E-01
DAV:   6    -0.186001069622E+03    0.21101E-03   -0.10563E-03  8072   0.454E-01    0.453E-02
DAV:   7    -0.186001077748E+03   -0.81261E-05   -0.33609E-04  7896   0.979E-02    0.302E-02
DAV:   8    -0.186001081989E+03   -0.42406E-05   -0.38748E-05  7048   0.473E-02    0.195E-02
DAV:   9    -0.186001080070E+03    0.19189E-05   -0.35414E-06  4464   0.296E-02
   1 F= -.18600108E+03 E0= -.18600108E+03  d E =-.100374E-45

Cu3Br4, as DFT relaxed it:
P-43m; a 5.499, b 5.499, c 5.499, α 90.0, β 90.0, γ 90.0
Cu 3d 0.000 0.000 0.500
Br 4e 0.743 0.257 0.743
Cu has 4 Br at 2.40 Å.

The relaxation of Cu3Br4 on the coarser k-mesh, printed by the script:
step  energy/eV  volume/Å³  force/(eV/Å)  pressure/GPa  cycles
   1  -86.76719    170.614        0.0245        -0.774       9
   2  -86.77827    167.224        0.0098        -0.162      12
   3   -86.7786    166.306        0.0002         -0.02      13

VASP's OSZICAR for Cu3Br4, on the final 6×6×6 k-mesh:
       N       E                     dE             d eps       ncg     rms          rms(c)
DAV:   1    -0.868729080396E+02   -0.86873E+02   -0.18137E+00  2028   0.105E+01    0.372E+00
DAV:   2    -0.868139234713E+02    0.58985E-01   -0.10137E+00  2188   0.181E+01    0.187E+00
DAV:   3    -0.867882633393E+02    0.25660E-01   -0.14316E-01  2444   0.658E+00    0.244E-01
DAV:   4    -0.867896624698E+02   -0.13991E-02   -0.16836E-02  2888   0.950E-01    0.165E-01
DAV:   5    -0.867891159388E+02    0.54653E-03   -0.18721E-03  2592   0.648E-01    0.876E-02
DAV:   6    -0.867891112368E+02    0.47020E-05   -0.38033E-04  2448   0.132E-01    0.311E-02
DAV:   7    -0.867890905642E+02    0.20673E-04   -0.12072E-04  3036   0.147E-01    0.132E-02
DAV:   8    -0.867890937894E+02   -0.32253E-05   -0.15224E-05  2012   0.274E-02    0.895E-03
DAV:   9    -0.867890952693E+02   -0.14798E-05   -0.62630E-07  1180   0.723E-03
   1 F= -.86789095E+02 E0= -.86773756E+02  d E =-.306780E-01

Cu2HgBr4, as DFT relaxed it:
I-42m; a 5.605, b 5.605, c 11.768, α 90.0, β 90.0, γ 90.0
Cu 4d 0.000 0.500 0.750
Hg 2b 0.500 0.500 0.000
Br 8i 0.726 0.726 0.631
Cu has 4 Br at 2.43 Å; Hg has 4 Br at 2.67 Å.

The relaxation of Cu2HgBr4 on the coarser k-mesh, printed by the script:
step   energy/eV  volume/Å³  force/(eV/Å)  pressure/GPa  cycles
   1  -124.85987     191.38        0.0317        -0.688      10
   2  -124.87355    187.574        0.0249        -0.335      14
   3  -124.87891    184.023        0.0133          0.06      12
   4  -124.87915    184.875        0.0018         0.044      14

VASP's OSZICAR for Cu2HgBr4, on the final 5×5×4 k-mesh:
       N       E                     dE             d eps       ncg     rms          rms(c)
DAV:   1    -0.125339533183E+03   -0.12534E+03   -0.43973E+00  4464   0.216E+01    0.713E+00
DAV:   2    -0.125021616171E+03    0.31792E+00   -0.49378E+00  4088   0.370E+01    0.442E+00
DAV:   3    -0.124882492583E+03    0.13912E+00   -0.11416E+00  4432   0.129E+01    0.704E-01
DAV:   4    -0.124880974719E+03    0.15179E-02   -0.62157E-02  4744   0.262E+00    0.431E-01
DAV:   5    -0.124881786255E+03   -0.81154E-03   -0.74022E-03  4360   0.762E-01    0.237E-01
DAV:   6    -0.124881816487E+03   -0.30232E-04   -0.51016E-04  4744   0.257E-01    0.153E-01
DAV:   7    -0.124881849810E+03   -0.33324E-04   -0.23775E-04  3920   0.984E-02    0.257E-02
DAV:   8    -0.124881852453E+03   -0.26430E-05   -0.21828E-05  4328   0.398E-02    0.237E-02
DAV:   9    -0.124881850475E+03    0.19779E-05   -0.22089E-06  2664   0.157E-02
   1 F= -.12488185E+03 E0= -.12488185E+03  d E =-.225943E-14

Na2PdBr4, as DFT relaxed it:
P4/ncc (origin choice 1); a 9.999, b 9.999, c 7.791, α 90.0, β 90.0, γ 90.0
Na 8f 0.805 0.195 0.250
Pd 4c 0.000 0.500 0.066
Br 16g 0.946 0.260 0.570
Na has 6 Br at 2.91–2.94 Å; Pd has 4 Br at 2.46 Å.

The relaxation of Na2PdBr4 on the coarser k-mesh, printed by the script:
step   energy/eV  volume/Å³  force/(eV/Å)  pressure/GPa  cycles
   1  -352.51698    810.748        0.0454        -0.657      11
   2  -352.56717    794.641        0.0336        -0.328      12
   3  -352.58721    778.968        0.0072         0.061      13

VASP's OSZICAR for Na2PdBr4, on the final 3×3×3 k-mesh:
       N       E                     dE             d eps       ncg     rms          rms(c)
DAV:   1    -0.352628774159E+03   -0.35263E+03   -0.43901E+00  1996   0.965E+00    0.182E+00
DAV:   2    -0.352600132448E+03    0.28642E-01   -0.44214E-01  2936   0.497E+00    0.136E+00
DAV:   3    -0.352597693493E+03    0.24390E-02   -0.48474E-02  2832   0.157E+00    0.867E-01
DAV:   4    -0.352595126496E+03    0.25670E-02   -0.39688E-02  2680   0.101E+00    0.294E-01
DAV:   5    -0.352593700885E+03    0.14256E-02   -0.40513E-03  2720   0.520E-01    0.133E-01
DAV:   6    -0.352593432302E+03    0.26858E-03   -0.18117E-03  2728   0.205E-01    0.389E-02
DAV:   7    -0.352593245810E+03    0.18649E-03   -0.12764E-04  2752   0.762E-02    0.139E-02
DAV:   8    -0.352593220844E+03    0.24966E-04   -0.11313E-05  1368   0.151E-02    0.568E-03
DAV:   9    -0.352593140049E+03    0.80795E-04   -0.55987E-06  1280   0.196E-02    0.449E-03
DAV:  10    -0.352593151052E+03   -0.11003E-04   -0.22768E-06  1152   0.143E-02    0.125E-03
DAV:  11    -0.352593155040E+03   -0.39878E-05   -0.13568E-06  1152   0.634E-03
   1 F= -.35259316E+03 E0= -.35259316E+03  d E =-.890231E-77

Na2HgBr4, as DFT relaxed it:
Pnma; a 14.384, b 8.366, c 7.003, α 90.0, β 90.0, γ 90.0
Na 4a 0.000 0.000 0.000
Na 4c 0.731 0.250 0.997
Hg 4c 0.905 0.250 0.417
Br 4c 0.909 0.250 0.784
Br 4c 0.574 0.250 0.251
Br 8d 0.829 0.004 0.234
Na has 6 Br at 2.87–3.00 Å; Hg has 4 Br at 2.57–2.69 Å.

The relaxation of Na2HgBr4 on the coarser k-mesh, printed by the script:
step   energy/eV  volume/Å³  force/(eV/Å)  pressure/GPa  cycles
   1  -464.77409    881.511        0.1243        -0.674      11
   2  -464.83621    863.989        0.1184        -0.384      13
   3  -464.88422    850.748         0.064        -0.122      11
   4   -464.8936    842.653        0.0142         0.043      11

VASP's OSZICAR for Na2HgBr4, on the final 4×3×2 k-mesh:
       N       E                     dE             d eps       ncg     rms          rms(c)
DAV:   1    -0.464968648750E+03   -0.46497E+03   -0.42986E+00  4272   0.971E+00    0.219E+00
DAV:   2    -0.464938776138E+03    0.29873E-01   -0.29670E-01  5456   0.265E+00    0.182E+00
DAV:   3    -0.464929637458E+03    0.91387E-02   -0.24760E-02  5160   0.649E-01    0.129E+00
DAV:   4    -0.464924340265E+03    0.52972E-02   -0.24978E-02  4736   0.566E-01    0.269E-01
DAV:   5    -0.464924352170E+03   -0.11905E-04   -0.27476E-03  5520   0.229E-01    0.246E-01
DAV:   6    -0.464924025148E+03    0.32702E-03   -0.13356E-04  4936   0.486E-02    0.142E-01
DAV:   7    -0.464923749012E+03    0.27614E-03   -0.15701E-04  4728   0.469E-02    0.564E-02
DAV:   8    -0.464923655472E+03    0.93540E-04   -0.19766E-05  3352   0.230E-02    0.173E-02
DAV:   9    -0.464923650858E+03    0.46138E-05   -0.51866E-06  2504   0.108E-02
   1 F= -.46492365E+03 E0= -.46492365E+03  d E =-.105834E-13

CuBr2, as DFT relaxed it:
C2/m; a 7.054, b 3.503, c 6.884, α 90.0, β 117.7, γ 90.0
Cu 2a 0.000 0.000 0.000
Br 4i 0.225 0.500 0.240
Cu has 4 Br at 2.42 Å.

The relaxation of CuBr2 on the coarser k-mesh, printed by the script:
step  energy/eV  volume/Å³  force/(eV/Å)  pressure/GPa  cycles
   1  -37.89546     78.397        0.0223         -0.05      18
   2   -37.8977     76.834        0.0308         0.166      14
   3   -37.9195     73.798        0.0163         0.635      13
   4  -37.92876     74.913        0.0093         0.196      14
   5   -37.9295     75.103         0.004         0.074      13
   6  -37.92965     75.636        0.0028        -0.031      13
   7  -37.92974     75.346        0.0012         0.026      13

VASP's OSZICAR for CuBr2, on the final 8×7×4 k-mesh:
       N       E                     dE             d eps       ncg     rms          rms(c)
DAV:   1     0.142006546919E+03    0.14201E+03   -0.12478E+04 13224   0.979E+02
DAV:   2    -0.314094994911E+02   -0.17342E+03   -0.15472E+03 13204   0.223E+02
DAV:   3    -0.446686634954E+02   -0.13259E+02   -0.13046E+02 15600   0.721E+01
DAV:   4    -0.450168633270E+02   -0.34820E+00   -0.34771E+00 14870   0.123E+01
DAV:   5    -0.450240073880E+02   -0.71441E-02   -0.71410E-02 15922   0.160E+00
DAV:   6    -0.450243955582E+02   -0.38817E-03   -0.38815E-03 17040   0.342E-01    0.104E+01
DAV:   7    -0.379776037732E+02    0.70468E+01   -0.11382E+01 14652   0.474E+01    0.113E+01
DAV:   8    -0.379463721177E+02    0.31232E-01   -0.56621E-01 16194   0.102E+01    0.797E+00
DAV:   9    -0.379571898742E+02   -0.10818E-01   -0.39636E-01 14378   0.971E+00    0.251E+00
DAV:  10    -0.379202743693E+02    0.36916E-01   -0.51424E-02 17564   0.626E+00    0.130E+00
DAV:  11    -0.379294515185E+02   -0.91771E-02   -0.22450E-02 16662   0.166E+00    0.624E-01
DAV:  12    -0.379300384975E+02   -0.58698E-03   -0.34231E-03 16916   0.135E+00    0.244E-01
DAV:  13    -0.379307116587E+02   -0.67316E-03   -0.11282E-03 16484   0.336E-01    0.139E-01
DAV:  14    -0.379308083526E+02   -0.96694E-04   -0.18925E-04 17324   0.289E-01    0.771E-02
DAV:  15    -0.379308591148E+02   -0.50762E-04   -0.81221E-05 16360   0.117E-01    0.181E-02
DAV:  16    -0.379308597498E+02   -0.63501E-06   -0.51056E-06 15114   0.317E-02
   1 F= -.37930860E+02 E0= -.37930860E+02  d E =-.254927E-08  mag=     1.0001

The lowest states of the two searches for Na2PdBr4, in the potential:
group   atoms  Å³/atom  meV/atom
P4/ncc     28    28.05       0.0
P4/ncc     28    28.05       0.0
P21/c      14    27.98       3.3
P21/c      14    27.98       3.3
P-1        28    28.02       4.4
C2/c       14    28.02       4.5
C2/c       14    28.02       4.5
P-1        28    27.84       4.8
P-1         7    28.05       5.2
P-1         7    28.05       5.2
Cmce       14    27.73       5.2
Cmce       14    27.80       5.3

The lowest of them:
P4/ncc (origin choice 1); a 9.997, b 9.997, c 7.858, α 90.0, β 90.0, γ 90.0
Na 8f 0.303 0.697 0.750
Pd 4c 0.000 0.500 0.564
Br 16g 0.238 0.448 0.568
Na has 6 Br at 2.92–2.96 Å; Pd has 4 Br at 2.44 Å.

The lowest states of the two searches for Cu2PdBr4, in the potential:
group  atoms  Å³/atom  meV/atom
P21/c     28    23.13       0.0
P21/c     14    24.50       0.3
P21/c     14    24.49       0.3
P21/c     28    23.15       2.9
P21/c     14    24.73       3.3
P21/c     14    24.74       3.3
P1        28    23.20       3.4
Cm         7    23.57       4.8
Cm         7    23.57       4.8
P21       14    23.60       6.0
P1        42    24.13       6.4
P1        14    24.09       6.6

The lowest of them:
P21/c; a 10.162, b 7.861, c 8.109, α 90.0, β 90.4, γ 90.0
Cu 4e 0.843 0.984 0.489
Cu 4e 0.148 0.754 0.738
Pd 4e 0.499 0.995 0.247
Br 4e 0.995 0.248 0.008
Br 4e 0.260 0.019 0.245
Br 4e 0.262 0.477 0.277
Br 4e 0.483 0.743 0.071
Cu has 4 Br at 2.40–2.62 Å; Pd has 4 Br at 2.44–2.45 Å.

The lowest states of the two searches for CaPdBr4, in the potential:
group  atoms  Å³/atom  meV/atom
P-1       12    28.06       0.0
P-1       12    28.06       0.0
P-1       24    28.07       0.4
P-1       24    28.09       0.5
P-1       12    28.10       0.7
P1        24    28.13       1.4
P1        24    28.13       1.4
P-1       12    28.10       1.6
P-1       12    28.08       1.6
P-1       12    30.73       1.6
P1        24    30.74       1.7
P1        24    30.77       1.7

The lowest of them:
P-1; a 6.962, b 7.181, c 7.394, α 92.3, β 109.5, γ 103.1
Ca 2i 0.772 0.204 0.455
Pd 2i 0.692 0.672 0.244
Br 2i 0.946 0.969 0.238
Br 2i 0.442 0.377 0.249
Br 2i 0.943 0.488 0.234
Br 2i 0.441 0.858 0.250
Ca has 7 Br at 2.87–3.02 Å; Pd has 4 Br at 2.42–2.46 Å.

The lowest states of the two searches for HgPdBr4, in the potential:
group  atoms  Å³/atom  meV/atom
P1        12    29.89       0.0
P1        24    29.88       0.1
P-1       12    29.89       0.1
C2        12    29.73       0.7
P1        12    29.94       1.2
P1        12    29.96       1.2
P1        12    29.96       1.2
P1        24    29.78       1.9
P1        24    29.67       2.1
P1        24    29.66       2.2
C2/c      12    28.19       2.4
P1        24    28.43       2.4

The lowest of them:
P1; a 4.175, b 6.820, c 12.887, α 102.1, β 91.3, γ 90.1
Hg 0.544 0.474 0.520
Hg 0.043 0.974 0.520
Pd 0.051 0.974 0.020
Pd 0.052 0.474 0.020
Br 0.548 0.272 0.657
Br 0.030 0.181 0.386
Br 0.792 0.680 0.911
Br 0.081 0.778 0.157
Br 0.022 0.170 0.883
Br 0.311 0.267 0.130
Br 0.057 0.767 0.654
Br 0.540 0.675 0.383
Hg has 2 Br at 2.45–2.46 Å; Pd has 4 Br at 2.42–2.43 Å.

The lowest states of the two searches for NaHgBr3, in the potential:
group  atoms  Å³/atom  meV/atom
Cmc21     10    30.32       0.0
Cm        10    30.33       0.0
P21       20    29.90       1.0
P-1       20    30.07       2.4
Pm        10    30.89       2.8
P-1       20    29.98       2.8
P1        20    29.87       3.1
P1        20    29.87       3.1
Pm        20    30.09       3.9
Pm        20    30.09       3.9
P1        20    29.57       4.6
P21       20    29.94       4.9

The lowest of them:
Cmc21; a 4.227, b 20.635, c 6.952, α 90.0, β 90.0, γ 90.0
Na 4a 0.500 0.833 0.755
Hg 4a 0.500 0.614 0.809
Br 4a 0.000 0.778 0.508
Br 4a 0.000 0.557 0.977
Br 4a 0.000 0.902 0.950
Na has 6 Br at 2.87–2.98 Å; Hg has 4 Br at 2.52–2.69 Å.

The lowest states of the two searches for Na2HgBr4, in the potential:
group  atoms  Å³/atom  meV/atom
Pnma      28    30.09       0.0
Pnma      28    30.09       0.0
P-3m1     14    30.04       7.4
C2/m       7    28.83       9.7
C2/m       7    28.83       9.7
I-42d     14    29.68       9.9
I-42d     14    29.68       9.9
P2/c      14    30.04      11.2
P-1       28    28.66      11.3
Fd-3m     14    29.33      12.5
C2/m      14    29.23      12.9
P-1       28    28.48      13.1

The lowest of them:
Pnma; a 14.413, b 8.379, c 6.976, α 90.0, β 90.0, γ 90.0
Na 4b 0.000 0.500 0.500
Na 4c 0.729 0.250 0.504
Hg 4c 0.906 0.250 0.082
Br 4c 0.908 0.250 0.718
Br 4c 0.572 0.250 0.251
Br 8d 0.830 0.493 0.263
Na has 6 Br at 2.88–3.02 Å; Hg has 4 Br at 2.54–2.66 Å.

The lowest states of the two searches for CaHgBr4, in the potential:
group  atoms  Å³/atom  meV/atom
Cm        18    31.82       0.0
Cm        24    31.83       0.2
P1        24    31.84       0.2
Cm        18    31.84       0.4
Cm        12    31.86       0.5
P1        12    31.86       0.5
Cm        18    31.83       0.6
Cm        18    31.83       0.6
Cm        12    31.83       0.6
Cm        12    31.84       0.7
Cm        24    31.84       0.7
Cm        24    31.86       0.7

The lowest of them:
Cm; a 7.194, b 4.260, c 37.431, α 90.0, β 93.1, γ 90.0
Ca 2a 0.051 0.000 0.000
Ca 2a 0.280 0.000 0.666
Ca 2a 0.663 0.000 0.833
Hg 2a 0.666 0.000 0.333
Hg 2a 0.020 0.000 0.500
Hg 2a 0.309 0.000 0.167
Br 2a 0.430 0.000 0.378
Br 2a 0.570 0.000 0.211
Br 2a 0.901 0.000 0.288
Br 2a 0.760 0.000 0.455
Br 2a 0.727 0.000 0.042
Br 2a 0.011 0.000 0.875
Br 2a 0.375 0.000 0.958
Br 2a 0.047 0.000 0.122
Br 2a 0.955 0.000 0.708
Br 2a 0.282 0.000 0.544
Br 2a 0.604 0.000 0.625
Br 2a 0.316 0.000 0.791
Ca has 6 Br at 2.87–2.89 Å; Hg has 2 Br at 2.44 Å.

The lowest states of the two searches for CuHgBr3, in the potential:
group  atoms  Å³/atom  meV/atom
P21       20    27.52       0.0
P1        10    27.56       0.6
Cc        20    27.30       1.1
P1        20    27.42       1.1
P1        30    27.56       4.2
P1        20    27.37       4.3
P-1       20    27.58       6.5
P1        20    27.65       6.8
P1        10    27.78       6.8
Cc        10    27.66       7.4
Pca21     20    27.63       7.7
P21       10    27.72       9.0

The lowest of them:
P1; a 4.044, b 10.790, c 12.735, α 90.0, β 90.0, γ 82.0
Cu 0.534 0.921 0.073
Cu 0.303 0.079 0.573
Cu 0.951 0.029 0.332
Cu 0.884 0.972 0.832
Hg 0.790 0.742 0.522
Hg 0.043 0.258 0.022
Hg 0.353 0.613 0.008
Hg 0.480 0.387 0.508
Br 0.710 0.196 0.873
Br 0.420 0.134 0.391
Br 0.004 0.526 0.880
Br 0.830 0.474 0.379
Br 0.122 0.804 0.373
Br 0.986 0.024 0.137
Br 0.414 0.866 0.891
Br 0.159 0.301 0.648
Br 0.437 0.644 0.645
Br 0.396 0.356 0.145
Br 0.850 0.976 0.638
Br 0.674 0.699 0.148
Cu has 4 Br at 2.40–2.57 Å; Hg has 2 Br at 2.44–2.47 Å.

The lowest states of the two searches for Cu2HgBr4, in the potential:
group  atoms  Å³/atom  meV/atom
Pc        14    26.02       0.0
P1        14    26.25       0.8
I-42m      7    26.05       1.8
I-42m      7    26.04       1.8
I-4        7    26.19       2.9
I-4        7    26.17       2.9
P-42c     14    26.25       3.1
Pmn21     14    26.09       3.1
Pmn21     14    26.09       3.1
P1        28    26.19       3.2
Pc        14    26.18       3.5
Pc        14    26.18       3.5

The lowest of them:
Pc; a 4.039, b 13.813, c 6.549, α 90.0, β 94.4, γ 90.0
Cu 2a 0.932 0.088 0.576
Cu 2a 0.431 0.839 0.569
Hg 2a 0.260 0.636 0.999
Br 2a 0.450 0.170 0.698
Br 2a 0.917 0.421 0.763
Br 2a 0.956 0.920 0.700
Br 2a 0.553 0.672 0.695
Cu has 4 Br at 2.43–2.49 Å; Hg has 2 Br at 2.43–2.44 Å.

The lowest states of the two searches for NaCuBr2, in the potential:
group  atoms  Å³/atom  meV/atom
Pmma       8    25.64       0.0
Pmma       8    25.65       0.0
Pnnm       8    26.17       2.1
Pnnm       8    26.16       2.1
Cmc21      8    24.44       2.4
P1        32    25.34       3.6
Cm         8    24.61       4.7
P21       16    25.90       5.2
C2/m       8    24.80       6.0
C2/m       8    24.79       6.0
P1        12    24.31       6.1
P21       32    25.76       6.3

The lowest of them:
Pmma; a 7.231, b 4.068, c 6.972, α 90.0, β 90.0, γ 90.0
Na 2b 0.500 0.500 0.000
Cu 2e 0.750 0.000 0.510
Br 2f 0.250 0.500 0.668
Br 2e 0.250 0.000 0.151
Na has 6 Br at 2.92–2.94 Å; Cu has 3 Br at 2.37–2.38 Å.

The lowest states of the two searches for NaCuHgBr4, in the potential:
group  atoms  Å³/atom  meV/atom
P-1       14    28.12       0.0
P-1       14    28.19       0.1
C2        14    27.90       1.2
C2221     14    27.91       2.5
C2221     14    27.91       2.5
Cmcm      14    28.02       2.7
Cmcm      14    28.02       2.7
C2/m      14    28.00       3.3
Cc        14    27.80       3.3
C2/m      14    27.95       5.7
C2/m      14    27.95       5.7
Immm      14    27.95       5.7

The lowest of them:
P-1; a 6.891, b 7.750, c 8.295, α 117.3, β 90.2, γ 90.7
Na 1f 0.500 0.000 0.500
Na 1g 0.000 0.500 0.500
Cu 2i 0.106 0.818 0.147
Hg 2i 0.405 0.308 0.123
Br 2i 0.251 0.661 0.321
Br 2i 0.227 0.702 0.842
Br 2i 0.758 0.842 0.675
Br 2i 0.241 0.186 0.812
Na has 6 Br at 2.89–2.96 Å; Cu has 4 Br at 2.42–2.52 Å; Hg has 4 Br at 2.55–2.70 Å.

The lowest states of the two searches for Cu3Br4, in the potential:
group  atoms  Å³/atom  meV/atom
P-43m      7    23.64       0.0
P-43m      7    23.64       0.0
P63mc     14    23.75       4.9
P63mc     14    23.75       4.9
Pmn21     14    23.77       5.5
Pmn21     14    23.77       5.5
P1        28    23.71      11.1
Pnma      28    23.86      11.1
Pc        28    23.69      11.3
Pc        28    23.69      11.3
P1        28    23.85      12.0
Pnma      28    23.86      12.3

The lowest of them:
P-43m; a 5.490, b 5.490, c 5.490, α 90.0, β 90.0, γ 90.0
Cu 3d 0.000 0.500 0.000
Br 4e 0.261 0.261 0.739
Cu has 4 Br at 2.41 Å.
